# Charges and bonding: Mg5Sb4S2O9, polymorph F1

Calculated with VASP (r²SCAN+rVV10, r²SCAN and HSE06).

The nominal charges in Mg5Sb4S2O9 are Mg +2, Sb +3, S -2 and O -2.

Charges and bonding of Mg5Sb4S2O9 in polymorph F1
Structure: F1-1 (P1), 20 atoms, standing for 100% of the weight at 300 K
That share includes any other orderings that were assigned to it
Method: Bader basins of the density in r²SCAN with rVV10, by critic2

Bader charges (e) and basin volumes (Å³), as each element's mean (± is the change with lighter settings and to HSE06, and at least 0.01)
Mg: +1.68 ± 0.01, nominal charge +2, volume 5.0, sites from +1.67 to +1.69
Sb: +1.71 ± 0.03, nominal charge +3, volume 25.6, sites from +1.59 to +1.84
S: -1.08 ± 0.02, nominal charge -2, volume 33.0, sites from -1.11 to -1.05
O: -1.45 ± 0.01, nominal charge -2, volume 15.5, sites from -1.48 to -1.38
Nominal charges are assumed with the formula, for every polymorph alike, and need not be this structure's oxidation states

Hirshfeld charges (e), as each element's mean
Mg +0.26, Sb +0.50, S -0.26, O -0.31

Least density on the line between neighbours (e/Å³), as a mean, with their mean distance and the ELF there
Sb–O: 0.79 at 2.01 Å, ELF 0.38
Sb–S: 0.63 at 2.40 Å, ELF 0.57
Mg–O: 0.28 at 2.08 Å, ELF 0.56
Mg–S: 0.16 at 2.63 Å, ELF 0.57
Mg–Sb: 0.12 at 2.85 Å, ELF 0.07
Mg–Mg: 0.12 at 2.92 Å, ELF 0.07
Only the outer shell of Mg counts in this ELF, which raises it beside that element even where a bond is ionic. A high value there doesn't show covalent bonding.

Range of the smooth density's electrostatic energy at the nuclei, among each element's sites (eV; not core levels: no exchange, correlation or one-centre terms)
Mg 0.48, Sb 0.33, S 0.15, O 0.96

Wall time and hardware
Rough PBE steps, only to start the orbitals (for the charges), in VASP at 600 eV, 20 atoms of F1-1 (P1), 23 k-points, 86 bands: 249 s on 16 CPU cores (Intel(R) Xeon(R) Processor)
r²SCAN+rVV10, self-consistent (for the charges), in VASP at 600 eV, 20 atoms of F1-1 (P1), 23 k-points, 86 bands: 486 s on 16 CPU cores (Intel(R) Xeon(R) Processor)
r²SCAN+rVV10, ELF of converged orbitals (for the charges), in VASP at 600 eV, 20 atoms of F1-1 (P1), 23 k-points, 88 bands: 10 s on 16 CPU cores (Intel(R) Xeon(R) Processor)
Rough PBE steps, only to start the orbitals (for the charges' error bars), in VASP at 500 eV, 20 atoms of F1-1 (P1), 8 k-points, 88 bands: 28 s on 16 CPU cores (AMD EPYC)
r²SCAN, self-consistent (for the charges' error bars), in VASP at 500 eV, 20 atoms of F1-1 (P1), 8 k-points, 88 bands: 45 s on 16 CPU cores (AMD EPYC)
HSE06, self-consistent from converged r²SCAN orbitals (for the charges' error bars), in VASP at 500 eV, 20 atoms of F1-1 (P1), 8 k-points, 80 bands: 785 s on 16 CPU cores (AMD EPYC)
Bader basins in critic2, 20 atoms of F1-1 (P1), grid 90×144×150: 9.3 s with 16 CPU threads (Intel(R) Xeon(R) Processor)
Hirshfeld charges in critic2, 20 atoms of F1-1 (P1), grid 90×144×150: 22.1 s with 16 CPU threads (Intel(R) Xeon(R) Processor)
